# Phonons of S4 in DFT: K3CrB2O6

Calculated with VASP (r²SCAN+rVV10) and phonopy.

## The displacements

| Run | Atom | Displacement (Å) | Energy above the undisplaced cell (meV) | Restoring force over displacement (eV/Å²) | Electronic steps |
| --- | --- | --- | --- | --- | --- |
| 1 | B 1 | −0.0012 −0.0118 −0.0161 | 12.65 | 54.902 | 25 |
| 2 | B 1 | 0.0012 −0.0118 0.0161 | 7.34 | 26.883 | 25 |
| 3 | B 1 | −0.0165 0.0113 0.0000 | 7.27 | 26.096 | 25 |
| 4 | B 4 | −0.0012 −0.0118 −0.0161 | 8.13 | 30.373 | 25 |
| 5 | B 4 | 0.0012 −0.0118 0.0161 | 12.29 | 52.891 | 25 |
| 6 | B 4 | −0.0165 0.0113 0.0000 | 7.24 | 26.247 | 25 |
| 7 | O 13 | −0.0012 −0.0118 −0.0161 | 5.31 | 16.273 | 25 |
| 8 | O 13 | 0.0012 −0.0118 0.0161 | 5.16 | 16.064 | 25 |
| 9 | O 13 | −0.0165 0.0113 0.0000 | 4.79 | 14.285 | 25 |
| 10 | O 16 | −0.0012 −0.0118 −0.0161 | 3.66 | 9.111 | 25 |
| 11 | O 16 | 0.0012 −0.0118 0.0161 | 6.38 | 23.012 | 25 |
| 12 | O 16 | −0.0165 0.0113 0.0000 | 4.05 | 10.553 | 25 |
| 13 | O 19 | −0.0012 −0.0118 −0.0161 | 10.32 | 40.022 | 25 |
| 14 | O 19 | 0.0012 −0.0118 0.0161 | 4.18 | 10.913 | 25 |
| 15 | O 19 | −0.0165 0.0113 0.0000 | 4.03 | 11.338 | 25 |
| 16 | O 22 | −0.0012 −0.0118 −0.0161 | 5.34 | 16.835 | 25 |
| 17 | O 22 | 0.0012 −0.0118 0.0161 | 10.07 | 38.268 | 25 |
| 18 | O 22 | −0.0165 0.0113 0.0000 | 4.32 | 12.469 | 25 |
| 19 | O 25 | −0.0012 −0.0118 −0.0161 | 6.17 | 22.022 | 25 |
| 20 | O 25 | 0.0012 −0.0118 0.0161 | 3.60 | 9.159 | 25 |
| 21 | O 25 | −0.0165 0.0113 0.0000 | 3.83 | 9.699 | 25 |
| 22 | O 28 | −0.0012 −0.0118 −0.0161 | 5.89 | 19.678 | 25 |
| 23 | O 28 | 0.0012 −0.0118 0.0161 | 4.89 | 14.486 | 25 |
| 24 | O 28 | −0.0165 0.0113 0.0000 | 4.90 | 15.265 | 25 |
| 25 | K 49 | −0.0012 −0.0118 −0.0161 | 2.44 | 2.692 | 25 |
| 26 | K 49 | −0.0165 0.0113 0.0000 | 2.43 | 2.435 | 25 |
| 27 | K 52 | −0.0012 −0.0118 −0.0161 | 2.94 | 4.677 | 25 |
| 28 | K 52 | 0.0012 −0.0118 0.0161 | 2.53 | 3.694 | 25 |
| 29 | K 52 | −0.0165 0.0113 0.0000 | 2.56 | 3.032 | 25 |
| 30 | K 55 | −0.0012 −0.0118 −0.0161 | 2.64 | 3.972 | 25 |
| 31 | K 55 | 0.0012 −0.0118 0.0161 | 2.93 | 4.717 | 25 |
| 32 | K 55 | −0.0165 0.0113 0.0000 | 2.62 | 3.267 | 25 |
| 33 | K 58 | −0.0012 −0.0118 −0.0161 | 2.58 | 3.227 | 25 |
| 34 | K 58 | −0.0165 0.0113 0.0000 | 2.99 | 5.468 | 25 |
| 35 | Cr 67 | −0.0012 −0.0118 −0.0161 | 6.85 | 25.285 | 25 |
| 36 | Cr 67 | −0.0165 0.0113 0.0000 | 5.88 | 19.354 | 25 |
| 37 | Cr 70 | −0.0012 −0.0118 −0.0161 | 6.83 | 25.819 | 25 |
| 38 | Cr 70 | −0.0165 0.0113 0.0000 | 6.49 | 21.737 | 25 |
| 39 | B 1 | 0.0012 0.0118 0.0161 | 12.54 | 51.844 | 25 |
| 40 | B 1 | −0.0012 0.0118 −0.0161 | 7.17 | 26.406 | 25 |
| 41 | B 1 | 0.0165 −0.0113 −0.0000 | 6.90 | 25.503 | 25 |
| 42 | B 4 | 0.0012 0.0118 0.0161 | 7.82 | 30.122 | 25 |
| 43 | B 4 | −0.0012 0.0118 −0.0161 | 12.20 | 50.353 | 25 |
| 44 | B 4 | 0.0165 −0.0113 −0.0000 | 7.00 | 25.669 | 25 |
| 45 | O 13 | 0.0012 0.0118 0.0161 | 5.18 | 16.825 | 25 |
| 46 | O 13 | −0.0012 0.0118 −0.0161 | 5.23 | 16.629 | 25 |
| 47 | O 13 | 0.0165 −0.0113 −0.0000 | 4.80 | 14.375 | 25 |
| 48 | O 16 | 0.0012 0.0118 0.0161 | 3.79 | 8.900 | 25 |
| 49 | O 16 | −0.0012 0.0118 −0.0161 | 6.50 | 22.173 | 25 |
| 50 | O 16 | 0.0165 −0.0113 −0.0000 | 4.05 | 10.722 | 25 |
| 51 | O 19 | 0.0012 0.0118 0.0161 | 10.33 | 43.995 | 25 |
| 52 | O 19 | −0.0012 0.0118 −0.0161 | 4.09 | 11.156 | 25 |
| 53 | O 19 | 0.0165 −0.0113 −0.0000 | 4.51 | 12.111 | 25 |
| 54 | O 22 | 0.0012 0.0118 0.0161 | 5.19 | 16.571 | 25 |
| 55 | O 22 | −0.0012 0.0118 −0.0161 | 9.78 | 41.743 | 25 |
| 56 | O 22 | 0.0165 −0.0113 −0.0000 | 4.69 | 13.310 | 25 |
| 57 | O 25 | 0.0012 0.0118 0.0161 | 6.31 | 21.127 | 25 |
| 58 | O 25 | −0.0012 0.0118 −0.0161 | 3.94 | 9.254 | 25 |
| 59 | O 25 | 0.0165 −0.0113 −0.0000 | 3.92 | 9.793 | 25 |
| 60 | O 28 | 0.0012 0.0118 0.0161 | 5.90 | 19.983 | 25 |
| 61 | O 28 | −0.0012 0.0118 −0.0161 | 4.86 | 14.945 | 25 |
| 62 | O 28 | 0.0165 −0.0113 −0.0000 | 5.09 | 15.337 | 25 |
| 63 | K 49 | 0.0012 0.0118 0.0161 | 2.47 | 2.585 | 25 |
| 64 | K 49 | 0.0165 −0.0113 −0.0000 | 2.40 | 2.444 | 25 |
| 65 | K 52 | 0.0012 0.0118 0.0161 | 2.69 | 4.266 | 25 |
| 66 | K 52 | −0.0012 0.0118 −0.0161 | 2.80 | 3.734 | 25 |
| 67 | K 52 | 0.0165 −0.0113 −0.0000 | 2.48 | 2.878 | 25 |
| 68 | K 55 | 0.0012 0.0118 0.0161 | 2.77 | 3.821 | 25 |
| 69 | K 55 | −0.0012 0.0118 −0.0161 | 2.77 | 4.553 | 25 |
| 70 | K 55 | 0.0165 −0.0113 −0.0000 | 2.54 | 3.280 | 25 |
| 71 | K 58 | 0.0012 0.0118 0.0161 | 2.59 | 3.304 | 25 |
| 72 | K 58 | 0.0165 −0.0113 −0.0000 | 2.96 | 5.061 | 25 |
| 73 | Cr 67 | 0.0012 0.0118 0.0161 | 6.90 | 24.280 | 25 |
| 74 | Cr 67 | 0.0165 −0.0113 −0.0000 | 5.71 | 19.438 | 25 |
| 75 | Cr 70 | 0.0012 0.0118 0.0161 | 7.21 | 25.057 | 25 |
| 76 | Cr 70 | 0.0165 −0.0113 −0.0000 | 6.09 | 21.641 | 25 |

## The run that the report quotes

```
DAV:  19    -0.712688817954E+03   -0.31771E-04   -0.52710E-04  2560   0.171E-01    0.120E-01
DAV:  20    -0.712688835596E+03   -0.17642E-04   -0.44309E-04  2352   0.120E-01    0.822E-02
DAV:  21    -0.712688902949E+03   -0.67353E-04   -0.23877E-04  2376   0.914E-02    0.294E-02
DAV:  22    -0.712688918227E+03   -0.15278E-04   -0.73596E-05  2168   0.452E-02    0.178E-02
DAV:  23    -0.712688911111E+03    0.71159E-05   -0.10919E-05  1408   0.257E-02    0.115E-02
DAV:  24    -0.712688906174E+03    0.49373E-05   -0.14862E-05  1560   0.242E-02    0.550E-03
DAV:  25    -0.712688906398E+03   -0.22430E-06   -0.55537E-06  1240   0.183E-02
   1 F= -.71268891E+03 E0= -.71268891E+03  d E =-.132362E-27  mag=    17.9999
```

```
  FREE ENERGIE OF THE ION-ELECTRON SYSTEM (eV)
  ---------------------------------------------------
  free  energy   TOTEN  =      -712.68890640 eV

  energy  without entropy=     -712.68890640  energy(sigma->0) =     -712.68890640
 POSITION                                       TOTAL-FORCE (eV/Angst)
 -----------------------------------------------------------------------------------
     -5.95132      2.26186     -2.05316         0.012812     -0.013660     -0.024181
     -2.89214     -4.01972     -2.06021         0.004636     -0.006288     -0.008198
     -9.01049     -4.01972     -2.04610         0.010887     -0.012335     -0.022131
     -6.82859     -0.99186      6.37422        -0.053093      0.506875     -0.930903
     -4.40856     -0.98002     -2.17779         0.005935     -0.000551      0.008101
     -1.34939     -7.26160     -2.18484         0.004754     -0.000825      0.007980
     -1.70979     -0.98002      2.19189        -0.008544      0.003473     -0.004737
     -7.82815     -0.98002      2.20599        -0.001060      0.002922      0.005327
     -4.76897     -7.26160      2.19894        -0.001918      0.004159      0.006054
     -3.22622     -4.01972      2.07431        -0.007756     -0.002088      0.007225
     -0.16704    -10.30130      2.06726        -0.008633     -0.001320      0.007663
     -6.28540      2.26186      2.08136        -0.006727     -0.017642      0.030784
     -2.46442     -7.53846     -2.97218         0.004514      0.004710      0.003701
     -7.94483     -1.25688      5.57081         0.099191     -0.039449      0.149201
     -5.52360     -1.25688     -2.96513         0.001768      0.008175      0.001534
     -5.94090     -0.12780      5.70756        -0.133093     -0.193168      0.173104
     -3.51967     -0.12780     -2.82838        -0.005736     -0.005009      0.002057
     -0.46049     -6.40938     -2.83543        -0.004238     -0.006611      0.002383
     -5.29846     -4.68985      5.29287        -0.004137      0.018658      0.017794
     -2.87723     -4.68985     -3.24307         0.002896      0.011067      0.003174
     -8.35764      1.59173      5.29992        -0.009265      0.026277      0.009230
     -6.67703     -1.43228      7.63377         0.059585     -0.188186      0.489195
     -4.25580     -1.43228     -0.90217         0.005351      0.016811     -0.007887
     -1.19662     -7.71386     -0.90922         0.003631      0.018405     -0.009726
     -4.37952     -3.06116      6.86300        -0.019649     -0.005226      0.011343
     -1.95829     -3.06116     -1.67294        -0.007036     -0.011639      0.005724
     -8.07665     -3.06116     -1.65884        -0.011040     -0.007096      0.007510
     -0.85387    -10.44151     -1.13704        -0.007099      0.002089      0.007928
     -6.97223      2.12165     -1.12294        -0.009417      0.018957      0.007630
     -3.91305     -4.15993     -1.12999        -0.002118      0.001615      0.002528
     -2.20531     -4.15993      1.14409         0.007287      0.002616     -0.002672
     -8.32366     -4.15993      1.15819         0.004809     -0.003577     -0.001654
     -5.26449      2.12165      1.15114        -0.000716      0.014473     -0.018051
     -4.16006     -3.06116      1.68704         0.011006     -0.012439     -0.003853
     -1.10088     -9.34274      1.67999         0.009464     -0.014152     -0.002717
     -7.21924      3.22042      1.69409         0.008486     -0.001660     -0.017000
     -1.86255     -1.43228      0.91627         0.000810      0.018722      0.008774
     -7.98091     -1.43228      0.93037        -0.006860      0.014639     -0.000577
     -4.92173     -7.71386      0.92332        -0.017260      0.011270     -0.005370
     -3.24113     -4.68985      3.25717         0.002699      0.013090     -0.006161
     -0.81990     -4.68985     -5.27877         0.001247      0.009352     -0.004935
     -6.30030      1.59173      3.26422         0.003410      0.028072     -0.026780
     -3.23663     -6.40938     -5.68641         0.007812     -0.007507     -0.004606
     -8.71704     -0.12780      2.85658        -0.004980     -0.007502     -0.015347
     -5.65786     -6.40938      2.84953         0.000806     -0.009475     -0.008475
     -1.23270     -7.53846     -5.54965         0.000868      0.004709     -0.005357
     -6.71311     -1.25688      2.99333        -0.004913      0.001179     -0.017243
     -3.65393     -7.53846      2.98628        -0.007098      0.004819     -0.008344
     -4.26979     -1.77927      4.27502        -0.007380      0.006737      0.001383
     -1.21061     -8.06085      4.26797         0.007479     -0.000623      0.000033
     -7.96692     -1.77927     -4.24682        -0.002346     -0.004583      0.004632
     -2.16396     -3.92879      5.52419         0.007457      0.000951      0.007463
     -8.92027      2.35278     -2.99060        -0.004441     -0.001761     -0.000621
     -5.86109     -3.92879     -2.99765        -0.003804     -0.012938      0.007091
     -4.37608     -6.66839     -1.36296         0.008084      0.006862     -0.015496
     -1.31691     -0.38681     -1.37001         0.001835      0.005016     -0.012046
     -7.43526     -0.38681     -1.35591        -0.001479     -0.005856     -0.002275
     -3.05918     -9.59059      0.00705         0.008585     -0.000613     -0.000034
      0.00000     -3.30901      0.00000        -0.011810     -0.007538      0.003609
     -6.11836     -3.30901      0.01410        -0.003784      0.000650     -0.001608
     -4.80145     -0.38681      1.38411        -0.005216     -0.002625      0.009659
     -1.74227     -6.66839      1.37706         0.003063     -0.002529      0.003838
     -8.49858     -0.38681     -7.13773        -0.008471      0.008005      0.016071
     -0.25727     -3.92879      3.01175         0.000443     -0.005374     -0.002345
     -6.37562     -3.92879      3.02585        -0.005204      0.006761     -0.007809
     -3.95439     -3.92879     -5.51009         0.000045     -0.004007     -0.004529
     -4.26979     -6.13494      4.27502         0.004304     -0.006730      0.001573
     -1.84856     -6.13494     -4.26092        -0.006909     -0.012003      0.003955
     -7.32897      0.14664      4.28207         0.047353     -0.073003      0.120562
     -6.11836      3.50644      0.01410         0.038714     -0.073085      0.049934
     -3.05918     -2.77514      0.00705        -0.001322     -0.022749      0.000357
      0.00000     -9.05672      0.00000         0.002525      0.001311     -0.002440
 -----------------------------------------------------------------------------------
    total drift:                                0.001119      0.006246      0.000083
```

## Frequencies at the wave vectors that the supercell holds, in THz

(0.333, −0.333, 0.333): 1.26 2.03 2.37 2.47 2.62 2.86 2.99 3.23 3.35 3.45 3.65 3.92 4.02 4.16 4.35 4.39 4.63 4.75 4.91 5.16 5.21 5.55 5.77 5.90 5.98 6.30 6.54 6.68 7.17 7.47 7.58 8.05 8.34 8.43 8.79 9.02 9.74 9.86 10.18 10.48 10.80 11.32 11.52 11.87 12.22 12.67 13.05 13.39 16.82 16.86 17.06 17.16 19.61 19.93 20.44 20.71 21.95 22.01 22.37 22.53 27.31 27.35 27.53 27.55 34.45 34.65 35.41 35.74 38.61 38.69 39.59 40.90

Further known sources of error: the form of the fit or interpolation.
